# A search under pressure: Mg5Zn4O2F14

DFT here is VASP in r²SCAN+rVV10.

S1 at 8.5 GPa, as DFT relaxed it:
Cm; a 38.104, b 3.034, c 4.477, α 90.0, β 90.2, γ 90.0
Mg 2a 0.046 0.500 0.240
Mg 2a 0.429 0.000 0.237
Mg 2a 0.104 0.000 0.742
Mg 2a 0.488 0.500 0.738
Mg 2a 0.372 0.500 0.736
Zn 2a 0.164 0.500 0.239
Zn 2a 0.251 0.500 0.177
Zn 2a 0.304 0.000 0.743
Zn 2a 0.218 0.000 0.674
O 2a 0.258 0.000 0.931
O 2a 0.211 0.500 0.430
F 2a 0.289 0.500 0.469
F 2a 0.181 0.000 0.972
F 2a 0.123 0.500 0.969
F 2a 0.008 0.500 0.957
F 2a 0.468 0.000 0.519
F 2a 0.391 0.000 0.960
F 2a 0.144 0.000 0.474
F 2a 0.066 0.000 0.019
F 2a 0.450 0.500 0.019
F 2a 0.328 0.500 0.964
F 2a 0.350 0.000 0.521
F 2a 0.085 0.500 0.519
F 2a 0.026 0.000 0.458
F 2a 0.409 0.500 0.456
Mg has 6 F at 1.91–1.98 Å; Zn has 4 or 6 O/F at 1.89–2.04 Å.

VASP's OSZICAR for S1 at 8.5 GPa, and the stress from its OUTCAR, to which the script adds a correction for the finite basis (the Pulay stress):
       N       E                     dE             d eps       ncg     rms          rms(c)
DAV:   1    -0.184463775207E+03   -0.18446E+03   -0.44266E+00 15440   0.301E+01    0.168E+00
DAV:   2    -0.184443766464E+03    0.20009E-01   -0.40991E-01 14568   0.236E+01    0.653E-01
DAV:   3    -0.184445095664E+03   -0.13292E-02   -0.53303E-02 16720   0.297E+00    0.304E-01
DAV:   4    -0.184443711187E+03    0.13845E-02   -0.63573E-03 17168   0.142E+00    0.120E-01
DAV:   5    -0.184443455008E+03    0.25618E-03   -0.22384E-03 17112   0.139E+00    0.577E-02
DAV:   6    -0.184443314415E+03    0.14059E-03   -0.58539E-04 17200   0.735E-01    0.309E-02
DAV:   7    -0.184443236691E+03    0.77724E-04   -0.19202E-04 16576   0.289E-01    0.125E-02
DAV:   8    -0.184443223186E+03    0.13505E-04   -0.10698E-05  8304   0.328E-01    0.656E-03
DAV:   9    -0.184443210088E+03    0.13098E-04   -0.10170E-05  8288   0.549E-01    0.584E-03
DAV:  10    -0.184443212551E+03   -0.24638E-05   -0.10780E-04 12880   0.252E-01    0.422E-03
DAV:  11    -0.184443221349E+03   -0.87973E-05   -0.10592E-04 10800   0.822E-02    0.618E-03
DAV:  12    -0.184443222585E+03   -0.12362E-05   -0.30422E-06  6184   0.245E-02
   1 F= -.18444322E+03 E0= -.18444322E+03  d E =-.417107E-33
  in kB      80.98749    80.58838    79.77213    -0.00000    -0.00000    -0.35488
  external pressure =       80.45 kB  Pullay stress =        0.00 kB

S496 at 8.5 GPa, as DFT relaxed it:
C2/m; a 38.172, b 3.020, c 4.333, α 90.0, β 93.9, γ 90.0
Mg 4i 0.060 0.000 0.036
Mg 4i 0.120 0.500 0.572
Mg 2d 0.000 0.500 0.500
Zn 4i 0.181 0.000 0.113
Zn 4i 0.236 0.000 0.733
O 4i 0.270 0.500 0.746
F 4i 0.301 0.000 0.215
F 4i 0.141 0.000 0.800
F 4i 0.021 0.000 0.733
F 4i 0.402 0.500 0.659
F 4i 0.157 0.500 0.296
F 4i 0.081 0.500 0.830
F 4i 0.461 0.000 0.757
Mg has 6 F at 1.91–1.96 Å; Zn has 4 or 6 O/F at 1.91–2.29 Å.

VASP's OSZICAR for S496 at 8.5 GPa, and the stress from its OUTCAR, to which the script adds a correction for the finite basis (the Pulay stress):
       N       E                     dE             d eps       ncg     rms          rms(c)
DAV:   1    -0.184041679072E+03   -0.18404E+03   -0.45876E+00 15592   0.322E+01    0.184E+00
DAV:   2    -0.184013035945E+03    0.28643E-01   -0.46461E-01 14744   0.241E+01    0.658E-01
DAV:   3    -0.184014929139E+03   -0.18932E-02   -0.58313E-02 16952   0.327E+00    0.314E-01
DAV:   4    -0.184013528067E+03    0.14011E-02   -0.62032E-03 17128   0.142E+00    0.126E-01
DAV:   5    -0.184013169095E+03    0.35897E-03   -0.17220E-03 16720   0.106E+00    0.550E-02
DAV:   6    -0.184013011506E+03    0.15759E-03   -0.41952E-04 16368   0.681E-01    0.298E-02
DAV:   7    -0.184012958983E+03    0.52524E-04   -0.19739E-04 16480   0.222E-01    0.106E-02
DAV:   8    -0.184012957568E+03    0.14143E-05   -0.62144E-06  7464   0.300E-01
   1 F= -.18401296E+03 E0= -.18401296E+03  d E =-.541502E-22
  in kB      81.87064    81.57244    81.78997     0.00000     0.00000     0.13668
  external pressure =       81.74 kB  Pullay stress =        0.00 kB

S2 at 8.5 GPa, as DFT relaxed it:
Cm; a 38.077, b 3.038, c 4.485, α 90.0, β 90.5, γ 90.0
Mg 2a 0.181 0.000 0.370
Mg 2a 0.363 0.500 0.349
Mg 2a 0.297 0.000 0.380
Mg 2a 0.239 0.500 0.875
Mg 2a 0.123 0.500 0.867
Zn 2a 0.063 0.000 0.356
Zn 2a 0.476 0.500 0.282
Zn 2a 0.009 0.500 0.785
Zn 2a 0.423 0.000 0.846
O 2a 0.469 0.000 0.039
O 2a 0.016 0.000 0.543
F 2a 0.218 0.000 0.087
F 2a 0.277 0.500 0.163
F 2a 0.143 0.000 0.650
F 2a 0.083 0.500 0.590
F 2a 0.382 0.000 0.577
F 2a 0.260 0.000 0.664
F 2a 0.161 0.500 0.152
F 2a 0.046 0.500 0.087
F 2a 0.440 0.500 0.579
F 2a 0.340 0.000 0.144
F 2a 0.320 0.500 0.583
F 2a 0.202 0.500 0.585
F 2a 0.103 0.000 0.088
F 2a 0.402 0.500 0.078
Mg has 6 F at 1.90–1.98 Å; Zn has 4 or 6 O/F at 1.89–2.04 Å.

VASP's OSZICAR for S2 at 8.5 GPa, and the stress from its OUTCAR, to which the script adds a correction for the finite basis (the Pulay stress):
       N       E                     dE             d eps       ncg     rms          rms(c)
DAV:   1    -0.184390591629E+03   -0.18439E+03   -0.42579E+00 15592   0.314E+01    0.160E+00
DAV:   2    -0.184381437113E+03    0.91545E-02   -0.44409E-01 14904   0.224E+01    0.658E-01
DAV:   3    -0.184381803487E+03   -0.36637E-03   -0.51034E-02 16776   0.304E+00    0.302E-01
DAV:   4    -0.184380207079E+03    0.15964E-02   -0.71933E-03 17176   0.169E+00    0.121E-01
DAV:   5    -0.184379873429E+03    0.33365E-03   -0.29112E-03 17160   0.163E+00    0.607E-02
DAV:   6    -0.184379686191E+03    0.18724E-03   -0.81823E-04 17104   0.858E-01    0.368E-02
DAV:   7    -0.184379575097E+03    0.11109E-03   -0.28005E-04 16864   0.369E-01    0.153E-02
DAV:   8    -0.184379545053E+03    0.30044E-04   -0.15982E-05  8744   0.427E-01    0.717E-03
DAV:   9    -0.184379518001E+03    0.27052E-04   -0.89480E-06  8200   0.702E-01    0.657E-03
DAV:  10    -0.184379538934E+03   -0.20933E-04   -0.31595E-04 16440   0.292E-01    0.986E-03
DAV:  11    -0.184379543647E+03   -0.47131E-05   -0.64201E-05 11712   0.843E-02
   1 F= -.18437954E+03 E0= -.18437954E+03  d E =-.175445E-34
  in kB      82.30895    81.14359    81.32699    -0.00000    -0.00000    -0.02406
  external pressure =       81.59 kB  Pullay stress =        0.00 kB

ZnO at 8.5 GPa, as DFT relaxed it:
Fm-3m; a 4.204, b 4.204, c 4.204, α 90.0, β 90.0, γ 90.0
Zn 4a 0.000 0.000 0.000
O 4b 0.500 0.000 0.000
Zn has 6 O at 2.10 Å.

VASP's OSZICAR for ZnO at 8.5 GPa, and the stress from its OUTCAR, to which the script adds a correction for the finite basis (the Pulay stress):
       N       E                     dE             d eps       ncg     rms          rms(c)
DAV:   1    -0.174406685160E+02   -0.17441E+02   -0.67429E-01  2688   0.196E+01    0.977E-01
DAV:   2    -0.174136307724E+02    0.27038E-01   -0.14708E-01  3568   0.149E+01    0.194E-01
DAV:   3    -0.174136539736E+02   -0.23201E-04   -0.27334E-03  3488   0.137E+00    0.135E-01
DAV:   4    -0.174134326289E+02    0.22134E-03   -0.23754E-04  3008   0.395E-01    0.558E-02
DAV:   5    -0.174133002373E+02    0.13239E-03   -0.79287E-05  2848   0.104E-01    0.767E-03
DAV:   6    -0.174133023539E+02   -0.21166E-05   -0.13720E-05  3024   0.375E-02    0.518E-03
DAV:   7    -0.174133113190E+02   -0.89651E-05   -0.32876E-06  3008   0.179E-02    0.606E-04
DAV:   8    -0.174133100291E+02    0.12899E-05   -0.40966E-08  1520   0.395E-03    0.214E-04
DAV:   9    -0.174133103286E+02   -0.29947E-06   -0.82625E-09  1456   0.148E-03
   1 F= -.17413310E+02 E0= -.17413310E+02  d E =-.447094E-54
  in kB      82.23495    82.23495    82.23495     0.00000     0.00000     0.00000
  external pressure =       82.23 kB  Pullay stress =        0.00 kB

ZnF2 at 8.5 GPa, as DFT relaxed it:
Pa-3; a 4.911, b 4.911, c 4.911, α 90.0, β 90.0, γ 90.0
Zn 4b 0.000 0.500 0.000
F 8c 0.845 0.655 0.345
Zn has 6 F at 2.01 Å.

VASP's OSZICAR for ZnF2 at 8.5 GPa, and the stress from its OUTCAR, to which the script adds a correction for the finite basis (the Pulay stress):
       N       E                     dE             d eps       ncg     rms          rms(c)
DAV:   1    -0.873814725660E+02   -0.87381E+02   -0.22170E+00  2504   0.165E+01    0.132E+00
DAV:   2    -0.873506641982E+02    0.30808E-01   -0.15974E-01  2288   0.173E+01    0.485E-01
DAV:   3    -0.873505660207E+02    0.98178E-04   -0.21529E-02  2968   0.263E+00    0.245E-01
DAV:   4    -0.873497034488E+02    0.86257E-03   -0.16955E-03  2736   0.553E-01    0.112E-01
DAV:   5    -0.873491827667E+02    0.52068E-03   -0.45691E-04  2136   0.343E-01    0.237E-02
DAV:   6    -0.873491348003E+02    0.47966E-04   -0.41695E-05  2496   0.254E-01    0.627E-03
DAV:   7    -0.873491617485E+02   -0.26948E-04   -0.31458E-05  1760   0.695E-02    0.108E-02
DAV:   8    -0.873491519526E+02    0.97958E-05   -0.54314E-06  1144   0.638E-02    0.182E-03
DAV:   9    -0.873491498248E+02    0.21279E-05   -0.48858E-06  1080   0.434E-02
   1 F= -.87349150E+02 E0= -.87349150E+02  d E =-.415944E-25
  in kB      82.90381    82.90381    82.90381    -0.00000     0.00000     0.00000
  external pressure =       82.90 kB  Pullay stress =        0.00 kB

MgF2 at 8.5 GPa, as DFT relaxed it:
P42/mnm; a 4.488, b 4.488, c 2.972, α 90.0, β 90.0, γ 90.0
Mg 2b 0.000 0.000 0.500
F 4f 0.198 0.198 0.000
Mg has 6 F at 1.92–1.95 Å.

VASP's OSZICAR for MgF2 at 8.5 GPa, and the stress from its OUTCAR, to which the script adds a correction for the finite basis (the Pulay stress):
       N       E                     dE             d eps       ncg     rms          rms(c)
DAV:   1    -0.425257161627E+02   -0.42526E+02   -0.45415E-01  2256   0.810E+00    0.507E-01
DAV:   2    -0.425203548382E+02    0.53613E-02   -0.19597E-02  3328   0.158E+00    0.219E-01
DAV:   3    -0.425198893868E+02    0.46545E-03   -0.19738E-03  3152   0.411E-01    0.132E-01
DAV:   4    -0.425199598045E+02   -0.70418E-04   -0.88320E-04  2928   0.538E-01    0.791E-02
DAV:   5    -0.425198579433E+02    0.10186E-03   -0.28179E-04  3168   0.269E-01    0.768E-03
DAV:   6    -0.425198617411E+02   -0.37978E-05   -0.63931E-06  2720   0.200E-02    0.374E-03
DAV:   7    -0.425198616802E+02    0.60858E-07   -0.35683E-07  2144   0.119E-02
   1 F= -.42519862E+02 E0= -.42519862E+02  d E =-.458458E-15
  in kB      81.22903    81.22903    81.34309     0.00000     0.00000     0.00000
  external pressure =       81.27 kB  Pullay stress =        0.00 kB
